# The study of a defect for S12: Sr4Cu8Si5Se3O24

Its self-consistent runs, the preliminary ones and those for corrections included. Energies and band edges depend on the cutoff and k-points, and different programs and functionals share no zero. A gap that is reported also takes in k-points off these meshes
| Program | Functional | Cutoff (eV) | Cell | Å³/atom | k-points | Energy (eV) | Band edges on its mesh (eV) | Pressure (GPa) | Largest force (eV/Å) |
| --- | --- | --- | --- | --- | --- | --- | --- | --- | --- |
| Our DFT code | r2scan+rvv10 | 500 | Sr4Cu8Si5Se3O24 | 13.552 | 10 | −100541.04460 | 8.4178 10.3836 | −0.222 | 0.1463 |
| Our DFT code | r2scan+rvv10 | 500 | Sr4Cu8Si5Se3O24 | 13.536 | 10 | −100541.04686 | 8.4319 10.4134 | −0.001 | 0.0124 |
| Our DFT code | r2scan+rvv10 | 500 | Sr4Cu8Si5Se3O24 | 13.536 | 42 | −100541.04678 | 8.4423 10.3675 | −0.001 | 0.0124 |
| Our DFT code | r2scan (the frozen core as stored) | 500 | Sr4Cu8Si5Se3O24 | 13.536 | 10 | −100568.45642 | 8.4550 10.4619 | 0.974 | 0.0962 |
| Our DFT code | r2scan (the frozen core as stored) | 500 | Sr4Cu8Si5Se3O24 | 13.536 | 42 | −100568.45634 | 8.4654 10.4184 | 0.975 | 0.0962 |
| Our DFT code | r2scan (the frozen core as stored) | 500 | Sr4Cu8Si5Se3O24 | 13.536 | 42 | −100568.45634 | 8.4654 10.4184 |  |  |
| Our DFT code | hse06 (the frozen core as stored) | 500 | Sr4Cu8Si5Se3O24 | 13.536 | 6 | −100407.24083 | 7.5624 10.8300 |  |  |
| Our DFT code | r2scan (the frozen core as stored) | 500 | Sr4Cu8Si5Se3O24 | 13.536 | 20 | −100568.45634 | 8.4610 10.4638 | 0.975 | 0.0962 |
| VASP | r2scan | 420 | Sr4Cu8Si5Se3O24 | 13.536 | 20 | −462.68596 |  | −0.492 | 0.2268 |
| VASP | r2scan+rvv10 | 420 | Sr4Cu8Si5Se3O24 | 13.536 | 20 | −453.81464 |  | −1.489 | 0.3123 |
| Our DFT code | r2scan | 500 | Sr4Cu8Si5Se3O24 | 13.536 | 10 | −100568.42341 | 8.4578 10.4653 | 1.082 | 0.0811 |
| Our DFT code | r2scan | 500 | Sr4Cu8Si5Se3O24 | 13.536 | 42 | −100568.42334 | 8.4682 10.4217 | 1.083 | 0.0811 |
| Our DFT code | r2scan | 500 | Sr4Cu8Si5Se3O24 | 13.536 | 10 | −100568.42341 | 8.4578 10.4653 |  |  |
| Our DFT code | r2scan | 500 | Sr4Cu8Si5Se3O24 | 13.536 | 14 | −100568.42332 | 8.4649 10.4217 |  |  |
| VASP | r2scan+rvv10 | 420 | Cu1 | 11.438 | 145 | −10.53634 |  | −1.909 | 0.0000 |
| VASP | r2scan+rvv10 | 420 | Se3 | 29.201 | 38 | −42.45748 |  | −0.683 | 0.0595 |
| VASP | r2scan+rvv10 | 420 | Si2 | 20.168 | 22 | −17.40455 |  | −0.678 | 0.0000 |
| VASP | r2scan+rvv10 | 420 | Sr1 | 56.701 | 45 | −14.82894 |  | −0.125 | 0.0000 |
| Our DFT code | r2scan+rvv10 (spin) | 500 | Cu2O2 | 10.677 | 57 | −14394.76346 |  | −0.861 | 0.0010 |
| Our DFT code | r2scan+rvv10 (spin) | 500 | Cu2O2 | 10.639 | 113 | −14394.76567 |  | 0.013 | 0.0058 |
| Our DFT code | r2scan+rvv10 | 420 | Cu2O2 | 10.639 | 116 | −14394.61875 |  | −0.838 | 0.0085 |
| Our DFT code | r2scan+rvv10 (spin) | 420 | Cu2O2 | 10.639 | 116 | −14394.74760 |  | −0.038 | 0.0060 |
| Our DFT code | r2scan+rvv10 (spin) | 420 | Cu2O2 | 10.639 | 197 | −14394.79560 |  | −0.301 | 0.0039 |
| Our DFT code | r2scan+rvv10 (spin) | 420 | Cu4O4 | 10.639 | 63 | −28789.59860 | 11.5809 11.6480 | −0.049 | 0.0031 |
| Our DFT code | r2scan+rvv10 (spin) | 420 | Cu2O2 | 10.639 | 116 | −14394.74801 |  | 0.006 | 0.0059 |
| Our DFT code | r2scan+rvv10 (spin) | 420 | Cu4O4 | 10.639 | 63 | −28789.58501 | 11.6084 11.6329 | −0.007 | 0.0051 |
| Our DFT code | r2scan+rvv10 (spin) | 420 | Cu4O4 | 10.639 | 126 | −28789.64014 | 11.3686 11.5744 | −0.217 | 0.1967 |
| Our DFT code | r2scan+rvv10 (spin) | 420 | Cu2O2 | 10.639 | 141 | −14394.74738 |  | 0.007 | 0.0058 |
| Our DFT code | r2scan+rvv10 (spin) | 420 | Cu8O8 | 10.639 | 39 | −57579.21928 | 11.3600 11.5350 | −0.270 | 0.0107 |
| Our DFT code | r2scan+rvv10 (spin) | 420 | Cu4O4 | 10.639 | 58 | −28789.65001 | 11.1925 11.5934 | −0.168 | 0.0147 |
| Our DFT code | r2scan+rvv10 (spin) | 500 | Cu4O4 | 10.548 | 58 | −28789.72328 | 11.4912 11.7865 | 0.111 | 0.0037 |
| Our DFT code | r2scan+rvv10 (spin) | 500 | Cu4O4 | 10.548 | 58 | −28789.72327 | 11.4913 11.7865 | 0.111 | 0.0039 |
| Our DFT code | r2scan+rvv10 | 500 | Cu2O2 | 10.606 | 113 | −14394.64088 |  | −0.003 | 0.0034 |
| Our DFT code | r2scan+rvv10 (spin) | 500 | Cu4O4 | 10.548 | 232 | −28789.72357 | 11.4911 11.8296 | 0.110 | 0.0035 |
| Our DFT code | r2scan+rvv10 (spin) | 420 | Cu2O2 | 10.570 | 116 | −14394.73988 |  | 0.725 | 0.0159 |
| Our DFT code | r2scan+rvv10 (spin) | 420 | Cu2O2 | 10.570 | 197 | −14394.79372 |  | 0.434 | 0.0055 |
| Our DFT code | r2scan+rvv10 (spin) | 420 | Cu4O4 | 10.570 | 74 | −28789.57680 |  | 0.726 | 0.0077 |
| Our DFT code | r2scan+rvv10 (spin) | 420 | Cu2O2 | 10.570 | 134 | −14394.74014 |  | 0.751 | 0.0156 |
| Our DFT code | r2scan+rvv10 (spin) | 420 | Cu4O4 | 10.570 | 126 | −28789.66872 | 11.4874 11.7596 | 0.426 | 0.1784 |
| Our DFT code | r2scan+rvv10 (spin) | 420 | Cu2O2 | 10.570 | 141 | −14394.73978 |  | 0.771 | 0.0135 |
| Our DFT code | r2scan+rvv10 (spin) | 420 | Cu4O4 | 10.570 | 74 | −28789.58940 | 11.6953 11.7007 | 0.689 | 0.0128 |
| Our DFT code | r2scan+rvv10 (spin) | 500 | Cu6Se4 | 17.336 | 12 | −61690.30681 |  | −1.310 | 0.0198 |
| Our DFT code | r2scan+rvv10 (spin) | 500 | Cu6Se4 | 17.097 | 18 | −61690.32159 |  | −0.109 | 0.0249 |
| Our DFT code | r2scan+rvv10 | 420 | Cu6Se4 | 17.097 | 30 | −61690.27557 |  | −0.209 | 0.0243 |
| Our DFT code | r2scan+rvv10 (spin) | 420 | Cu6Se4 | 17.097 | 30 | −61690.28924 |  | −0.141 | 0.0150 |
| Our DFT code | r2scan+rvv10 (spin) | 500 | Cu6Se4 | 17.097 | 64 | −61690.31606 |  | −0.151 | 0.0134 |
| Our DFT code | r2scan+rvv10 (spin) | 500 | Si3O6 | 12.652 | 19 | −5337.09264 | 2.0017 8.5000 | −0.926 | 0.0252 |
| Our DFT code | r2scan+rvv10 | 500 | Si3O6 | 12.435 | 13 | −5337.10294 | 2.1479 8.7227 | −0.182 | 0.0295 |
| Our DFT code | r2scan+rvv10 | 500 | Si3O6 | 12.435 | 55 | −5337.10295 | 2.1681 8.7227 | −0.182 | 0.0295 |
| Our DFT code | r2scan+rvv10 (spin) | 500 | Sr2Se2O6 | 15.346 | 22 | −21475.77988 | 6.3228 10.6413 | −1.228 | 0.0621 |
| Our DFT code | r2scan+rvv10 | 500 | Sr2Se2O6 | 14.967 | 17 | −21475.79852 | 6.6094 10.9212 | 0.058 | 0.0236 |
| Our DFT code | r2scan+rvv10 | 500 | Sr2Se2O6 | 14.967 | 84 | −21475.79833 | 6.6593 10.9039 | 0.059 | 0.0239 |
| Our DFT code | r2scan+rvv10 (spin) | 500 | Sr6Si6O18 | 14.964 | 9 | −35434.12969 | 4.2821 9.4894 | −1.056 | 0.1409 |
| Our DFT code | r2scan+rvv10 | 500 | Sr6Si6O18 | 14.718 | 6 | −35434.16397 | 4.4312 9.7043 | −0.001 | 0.0087 |
| Our DFT code | r2scan+rvv10 | 500 | Sr6Si6O18 | 14.718 | 30 | −35434.16410 | 4.4535 9.7042 | −0.000 | 0.0088 |

Its other runs
| Program | Run | Functional | Cutoff or basis | Atoms | k-mesh | Charge | Energy (eV) | Levels round the gap (eV) |
| --- | --- | --- | --- | --- | --- | --- | --- | --- |
| VASP | supercell | pbesol | 300 eV | 88 | one point |  | −569.93211 | 4.255 4.292 6.082 6.203 |
| VASP | supercell | pbesol | 300 eV | 87 | one point | -1 | −561.64016 | 4.066 4.221 6.001 6.052 |
| VASP | supercell | pbesol | 300 eV | 87 | one point | -1 | −561.28945 | 4.105 4.189 5.945 6.045 |
| VASP | supercell | pbesol | 300 eV | 87 | one point | -1 | −562.26870 | 4.090 4.134 5.969 6.066 |
| VASP | supercell | pbesol | 300 eV | 87 | one point | -1 | −561.68963 | 4.084 4.229 5.914 6.037 |
| VASP | supercell | pbesol | 300 eV | 87 | one point | -1 | −561.59911 | 4.060 4.133 5.908 5.989 |
| VASP | supercell | pbesol | 300 eV | 87 | one point | +1 | −570.11081 | 3.765 3.773 3.795 5.907 |
| VASP | supercell | pbesol | 300 eV | 87 | one point | +1 | −570.12793 | 3.766 3.777 3.799 5.902 |
| VASP | supercell | pbesol | 300 eV | 87 | one point | +1 | −570.04987 | 3.768 3.783 3.796 5.915 |
| VASP | supercell | pbesol | 300 eV | 87 | one point |  | −566.32174 | 3.848 3.866 5.932 6.076; 3.953 3.968 3.997 5.951 |
| VASP | supercell | pbesol | 300 eV | 87 | one point |  | −566.31921 | 3.844 3.869 5.931 6.079; 3.956 3.973 3.998 5.949 |
| VASP | supercell | r2scan+rvv10 | 420 eV | 88 | one point |  | −907.63583 | 4.021 4.053 6.137 6.237 |
| VASP | supercell | r2scan+rvv10 | 420 eV | 87 | one point | -1 | −893.86905 | 3.829 3.866 6.001 6.086 |
